# A search for the first reaction for F1-1: Na15TaVSbO15

Its self-consistent runs, the preliminary ones and those for corrections included. Energies and band edges depend on the cutoff and k-points, and different programs and functionals share no zero
| Program | Functional | Cutoff (eV) | Cell | Å³/atom | k-points | Energy (eV) | Pressure (GPa) | Largest force (eV/Å) |
| --- | --- | --- | --- | --- | --- | --- | --- | --- |
| VASP | r2scan+rvv10 (spin) | 500 | Na2O1 | 13.767 | 10 | −16.54426 |  | 0.0000 |
| VASP | r2scan+rvv10 | 600 | Na2O1 | 13.576 | 8 | −16.54384 | −0.016 | 0.0000 |
| VASP | r2scan+rvv10 | 600 | Na2O1 | 13.576 | 29 | −16.54560 | 0.182 | 0.0000 |
| VASP | r2scan+rvv10 (spin) | 500 | Na5Sb1O5 | 12.900 | 13 | −89.80370 |  | 0.0378 |
| VASP | r2scan+rvv10 | 600 | Na5Sb1O5 | 12.758 | 12 | −89.80881 | −0.007 | 0.0055 |
| VASP | r2scan+rvv10 | 600 | Na5Sb1O5 | 12.758 | 53 | −89.81006 | 0.115 | 0.0053 |
| VASP | r2scan+rvv10 (spin) | 500 | Na12Ta4O16 | 12.094 | 8 | −416.73594 |  | 0.1168 |
| VASP | r2scan+rvv10 | 600 | Na12Ta4O16 | 11.899 | 6 | −416.77790 | −0.014 | 0.0225 |
| VASP | r2scan+rvv10 | 600 | Na12Ta4O16 | 11.899 | 24 | −416.77931 | −0.016 | 0.0216 |
| VASP | r2scan+rvv10 (spin) | 500 | Na20V4O20 | 14.091 | 5 | −337.13320 |  | 0.4589 |
| VASP | r2scan+rvv10 | 600 | Na20V4O20 | 13.364 | 4 | −337.52496 | 0.076 | 0.0226 |
| VASP | r2scan+rvv10 | 600 | Na20V4O20 | 13.364 | 15 | −337.52640 | 0.158 | 0.0213 |
| VASP | r2scan+rvv10 | 600 | C1O2 | 650.000 | 1 | −25.19194 | −0.000 | 0.0065 |
| VASP | r2scan+rvv10 | 600 | C1O2 | 650.000 | 1 | −25.19194 | −0.000 | 0.0066 |
| VASP | r2scan+rvv10 (spin) | 500 | C4O8 | 17.268 | 4 | −101.83379 |  | 0.3835 |
| VASP | r2scan+rvv10 | 600 | C4O8 | 13.412 | 4 | −102.13509 | −0.075 | 0.0238 |
| VASP | r2scan+rvv10 | 600 | C4O8 | 13.446 | 4 | −102.13466 | −0.008 | 0.0006 |
| VASP | r2scan+rvv10 | 600 | C4O8 | 13.446 | 15 | −102.13500 | −0.185 | 0.0004 |
| VASP | r2scan+rvv10 (spin) | 500 | C4O8 | 14.733 | 6 | −102.00402 |  | 0.3249 |
| VASP | r2scan+rvv10 | 600 | C4O8 | 13.441 | 4 | −102.13432 | −0.038 | 0.0099 |
| VASP | r2scan+rvv10 | 600 | C4O8 | 13.441 | 15 | −102.13514 | −0.208 | 0.0097 |
| VASP | r2scan+rvv10 (spin) | 500 | C2O4 | 14.759 | 18 | −50.96311 |  | 0.3321 |
| VASP | r2scan+rvv10 | 600 | C2O4 | 13.429 | 15 | −51.01568 | −0.078 | 0.0307 |
| VASP | r2scan+rvv10 | 600 | C2O4 | 13.429 | 60 | −51.01582 | −0.233 | 0.0301 |
| VASP | r2scan+rvv10 (spin) | 500 | Na4C2O6 | 11.237 | 13 | −90.43415 |  | 0.2611 |
| VASP | r2scan+rvv10 | 600 | Na4C2O6 | 10.915 | 9 | −90.47378 | −0.027 | 0.0217 |
| VASP | r2scan+rvv10 | 600 | Na4C2O6 | 10.915 | 55 | −90.47395 | −0.055 | 0.0211 |
| VASP | r2scan+rvv10 (spin) | 500 | Na6Sb2O8 | 12.112 | 14 | −146.60357 |  | 0.0642 |
| VASP | r2scan+rvv10 | 600 | Na6Sb2O8 | 11.930 | 8 | −146.61777 | −0.011 | 0.0167 |
| VASP | r2scan+rvv10 | 600 | Na6Sb2O8 | 11.930 | 40 | −146.62028 | −0.017 | 0.0120 |
| VASP | r2scan+rvv10 (spin) | 500 | Na6V2O8 | 14.635 | 10 | −135.35371 |  | 0.3626 |
| VASP | r2scan+rvv10 | 600 | Na6V2O8 | 14.400 | 8 | −135.41497 | −0.027 | 0.0154 |
| VASP | r2scan+rvv10 | 600 | Na6V2O8 | 14.400 | 26 | −135.41459 | 0.075 | 0.0152 |
